# A search for the whole electrode reaction for S9: VCo5F20

Its self-consistent runs, the preliminary ones and those for corrections included. Energies and band edges depend on the cutoff and k-points, and different programs and functionals share no zero
| Program | Functional | Cutoff (eV) | Cell | Å³/atom | k-points | Energy (eV) | Pressure (GPa) | Largest force (eV/Å) |
| --- | --- | --- | --- | --- | --- | --- | --- | --- |
| VASP | r2scan+rvv10 (spin) | 500 | Co2F6 | 10.287 | 13 | −61.10685 |  | 0.7741 |
| VASP | r2scan+rvv10 (spin) | 600 | Co2F6 | 11.210 | 16 | −61.63579 | 0.142 | 0.0008 |
| VASP | r2scan+rvv10 | 500 | Co2F6 | 11.210 | 24 | −61.06264 |  | 0.6143 |
| VASP | r2scan+rvv10 (spin) | 500 | Co2F6 | 11.210 | 24 | −61.56813 |  | 0.0113 |
| VASP | r2scan+rvv10 (spin) | 500 | Co2F6 | 11.210 | 24 | −61.91946 |  | 0.1611 |
| VASP | r2scan+rvv10 (spin) | 500 | Co4F12 | 11.210 | 36 | −123.59545 |  | 0.3190 |
| VASP | r2scan+rvv10 (spin) | 500 | Co2F6 | 11.210 | 28 | −61.56784 |  | 0.0105 |
| VASP | r2scan+rvv10 (spin) | 500 | Co4F12 | 11.210 | 12 | −123.51004 |  | 0.1701 |
| VASP | r2scan+rvv10 (spin) | 500 | Co4F12 | 11.210 | 36 | −123.82181 |  | 0.6483 |
| VASP | r2scan+rvv10 (spin) | 500 | Co4F12 | 11.210 | 31 | −123.52219 |  | 0.2029 |
| VASP | r2scan+rvv10 (spin) | 600 | Co4F12 | 11.358 | 12 | −124.18836 | −0.048 | 0.0091 |
| VASP | r2scan+rvv10 (spin) | 500 | V8F40 | 13.393 | 5 | −380.37592 |  | 0.5050 |
| VASP | r2scan+rvv10 | 600 | V8F40 | 12.939 | 4 | −380.45086 | −0.016 | 0.0165 |
| VASP | r2scan+rvv10 | 600 | V8F40 | 12.939 | 15 | −380.45245 | −0.009 | 0.0163 |
| VASP | r2scan+rvv10 (spin) | 500 | V1Co1 | 12.074 | 19 | −30.00321 |  | 0.0000 |
| VASP | r2scan+rvv10 (spin) | 600 | V1Co1 | 11.930 | 40 | −30.05142 | 0.187 | 0.0000 |
| VASP | r2scan+rvv10 | 500 | V1Co1 | 11.930 | 84 | −29.37190 |  | 0.0000 |
| VASP | r2scan+rvv10 (spin) | 500 | V1Co1 | 11.930 | 84 | −30.00737 |  | 0.0000 |
| VASP | r2scan+rvv10 (spin) | 500 | V2Co2 | 11.930 | 45 | −59.76775 |  | 0.0000 |
| VASP | r2scan+rvv10 (spin) | 500 | V1Co1 | 11.930 | 85 | −30.00547 |  | 0.0000 |
| VASP | r2scan+rvv10 (spin) | 500 | V2Co2 | 11.930 | 189 | −59.85957 |  | 0.0000 |
| VASP | r2scan+rvv10 (spin) | 500 | V2Co2 | 11.930 | 115 | −59.76163 |  | 0.0890 |
| VASP | r2scan+rvv10 (spin) | 500 | V4Co4 | 11.930 | 65 | −120.02928 |  | 0.0000 |
| VASP | r2scan+rvv10 (spin) | 600 | V1Co1 | 11.930 | 168 | −30.05304 | 0.163 | 0.0000 |
| VASP | r2scan+rvv10 (spin) | 500 | Li1F1 | 8.176 | 20 | −13.27824 |  | 0.0000 |
| VASP | r2scan+rvv10 | 600 | Li1F1 | 7.865 | 16 | −13.28396 | 0.098 | 0.0000 |
| VASP | r2scan+rvv10 | 600 | Li1F1 | 7.865 | 56 | −13.28395 | −0.220 | 0.0000 |
| VASP | r2scan+rvv10 (spin) | 500 | Co1 | 11.031 | 29 | −13.90649 |  | 0.0000 |
| VASP | r2scan+rvv10 (spin) | 600 | Co1 | 10.802 | 72 | −13.93967 | 0.095 | 0.0000 |
| VASP | r2scan+rvv10 | 500 | Co1 | 10.802 | 145 | −13.08435 |  | 0.0000 |
| VASP | r2scan+rvv10 (spin) | 500 | Co1 | 10.802 | 145 | −13.90750 |  | 0.0000 |
| VASP | r2scan+rvv10 (spin) | 500 | Co2 | 10.802 | 85 | −26.53914 |  | 0.0000 |
| VASP | r2scan+rvv10 (spin) | 500 | Co2 | 10.802 | 333 | −27.11464 |  | 0.0000 |
| VASP | r2scan+rvv10 (spin) | 500 | Co4 | 10.802 | 45 | −54.14057 |  | 0.0000 |
| VASP | r2scan+rvv10 (spin) | 500 | Co4 | 10.802 | 115 | −54.27641 |  | 1.3385 |
| VASP | r2scan+rvv10 (spin) | 600 | Co1 | 10.802 | 328 | −13.94200 | 0.957 | 0.0000 |

Further known sources of error: the choice of spin order or orbital filling.
